# Thermoelectric transport: K2Rb2AgHgAs6S18, polymorph S37

The nominal charges in K2Rb2AgHgAs6S18 are K +1, Rb +1, Ag +1, Hg +1, As +5 and S -2.

Seebeck coefficient from the bands alone at 300 K, by net doping, for S37 with a gap of 2.87 eV, in μV/K (VASP, r²SCAN without spin–orbit coupling; BoltzTraP2; ± is the largest change with a tenth of the k-points left out)
| State | Carriers | 10¹⁸ per cm³ | 10¹⁹ | 10²⁰ | 10¹⁹, with the rate following the density of states |
| --- | --- | --- | --- | --- | --- |
| S37 | holes (too heavy for band transport) | +629 | +430 ± 2 | +229 | +434 |
| S37 | electrons | −557 | −358 ± 1 | −151 | −375 |

No power factor or zT
Neither is given for holes and electrons, since their scattering wasn't calculated.
